# A search for the first reaction for S2: TlPPo3

Its self-consistent runs, the preliminary ones and those for corrections included. Energies and band edges depend on the program, functional, cutoff and k-points. VASP's pressures are less well converged than its energies
| Program | Functional | Cutoff (eV) | Cell | Å³/atom | k-points | Energy (eV) | Pressure (GPa) | Largest force (eV/Å) |
| --- | --- | --- | --- | --- | --- | --- | --- | --- |
| VASP | r2scan+rvv10 (spin) | 500 | Po3 | 38.978 | 9 | −176.42415 |  | 0.1847 |
| VASP | r2scan+rvv10 | 600 | Po3 | 37.831 | 9 | −176.47221 | −0.032 | 0.0028 |
| VASP | r2scan+rvv10 | 600 | Po3 | 37.831 | 31 | −176.51426 | −0.192 | 0.0211 |
| VASP | r2scan+rvv10 (spin) | 500 | Tl8Po8 | 36.729 | 6 | −894.48234 |  | 0.0911 |
| VASP | r2scan+rvv10 | 600 | Tl8Po8 | 35.153 | 6 | −894.75648 | 0.026 | 0.0119 |
| VASP | r2scan+rvv10 | 600 | Tl8Po8 | 35.153 | 9 | −894.60685 | 0.101 | 0.0178 |
| VASP | r2scan+rvv10 | 600 | Tl8Po8 | 35.153 | 15 | −894.77607 | −0.004 | 0.0655 |
| VASP | r2scan+rvv10 | 600 | Tl8Po8 | 34.894 | 15 | −894.88982 | −0.040 | 0.0138 |
| VASP | r2scan+rvv10 (spin) | 500 | Tl32Po32 | 34.087 | 2 | −3579.14635 |  | 0.5466 |
| VASP | r2scan+rvv10 | 600 | Tl32Po32 | 34.965 | 2 | −3580.08646 | −0.010 | 0.0273 |
| VASP | r2scan+rvv10 | 600 | Tl32Po32 | 34.965 | 6 | −3579.35481 | 0.087 | 0.2055 |
| VASP | r2scan+rvv10 | 600 | Tl32Po32 | 34.965 | 11 | −3579.33018 | 0.112 | 0.1531 |
| VASP | r2scan+rvv10 (spin) | 500 | Po18Tl6 | 37.579 | 5 | −1375.94701 |  | 0.2414 |
| VASP | r2scan+rvv10 | 600 | Po18Tl6 | 36.644 | 6 | −1376.40906 | 0.008 | 0.0216 |
| VASP | r2scan+rvv10 | 600 | Po18Tl6 | 36.644 | 20 | −1375.88115 | 0.282 | 0.1108 |
| VASP | r2scan+rvv10 | 600 | Po18Tl6 | 36.923 | 20 | −1375.96107 | −0.038 | 0.0260 |
| VASP | r2scan+rvv10 | 600 | O1H2 | 650.000 | 1 | −15.06426 | −0.002 | 0.0012 |
| VASP | r2scan+rvv10 | 600 | O1H2 | 650.000 | 1 | −15.06427 | −0.002 | 0.0012 |
| VASP | r2scan+rvv10 (spin) | 500 | H24O12 | 7.553 | 6 | −189.25167 |  | 0.1471 |
| VASP | r2scan+rvv10 | 600 | H24O12 | 7.623 | 6 | −189.36414 | 0.038 | 0.0126 |
| VASP | r2scan+rvv10 | 600 | H24O12 | 7.623 | 16 | −189.36338 | −0.244 | 0.0133 |
| VASP | r2scan+rvv10 (spin) | 500 | H24O12 | 7.799 | 6 | −189.14530 |  | 0.1302 |
| VASP | r2scan+rvv10 | 600 | H24O12 | 7.701 | 6 | −189.29033 | 0.054 | 0.0072 |
| VASP | r2scan+rvv10 | 600 | H24O12 | 7.701 | 18 | −189.29000 | −0.189 | 0.0077 |
| VASP | r2scan+rvv10 (spin) | 500 | H8O4 | 6.227 | 12 | −63.04217 |  | 0.1829 |
| VASP | r2scan+rvv10 | 600 | H8O4 | 6.065 | 12 | −63.09342 | 0.128 | 0.0228 |
| VASP | r2scan+rvv10 | 600 | H8O4 | 6.065 | 40 | −63.09322 | −0.156 | 0.0229 |
| VASP | r2scan+rvv10 (spin) | 500 | P4H12 | 16.368 | 14 | −76.57928 |  | 0.1579 |
| VASP | r2scan+rvv10 | 600 | P4H12 | 13.137 | 7 | −76.82904 | −0.004 | 0.0324 |
| VASP | r2scan+rvv10 | 600 | P4H12 | 13.336 | 12 | −76.82334 | −0.022 | 0.0077 |
| VASP | r2scan+rvv10 | 600 | P4H12 | 13.336 | 50 | −76.83136 | −0.128 | 0.0063 |
| VASP | r2scan+rvv10 (spin) | 500 | Tl2H10P4O16 | 12.195 | 7 | −320.20051 |  | 0.1270 |
| VASP | r2scan+rvv10 | 600 | Tl2H10P4O16 | 11.095 | 4 | −320.48654 | −0.014 | 0.0349 |
| VASP | r2scan+rvv10 | 600 | Tl2H10P4O16 | 11.095 | 23 | −320.48556 | −0.076 | 0.0364 |
| VASP | r2scan+rvv10 (spin) | 500 | H2P30 | 22.453 | 7 | −272.74845 |  | 0.1520 |
| VASP | r2scan+rvv10 | 600 | H2P30 | 20.426 | 4 | −272.99039 | −0.024 | 0.0185 |
| VASP | r2scan+rvv10 | 600 | H2P30 | 20.440 | 4 | −272.99144 | −0.016 | 0.0130 |
| VASP | r2scan+rvv10 | 600 | H2P30 | 20.440 | 22 | −273.04631 | −0.003 | 0.0294 |
| VASP | r2scan+rvv10 (spin) | 500 | H24P8O24 | 11.180 | 5 | −369.34134 |  | 0.1996 |
| VASP | r2scan+rvv10 | 600 | H24P8O24 | 9.925 | 5 | −369.79628 | 0.024 | 0.0304 |
| VASP | r2scan+rvv10 | 600 | H24P8O24 | 9.925 | 12 | −369.79902 | −0.100 | 0.0309 |
| VASP | r2scan+rvv10 (spin) | 500 | H4P40 | 21.411 | 6 | −368.25104 |  | 0.1816 |
| VASP | r2scan+rvv10 | 600 | H4P40 | 20.352 | 6 | −368.50161 | 0.006 | 0.0153 |
| VASP | r2scan+rvv10 | 600 | H4P40 | 20.352 | 16 | −368.52103 | 0.041 | 0.0181 |
| VASP | r2scan+rvv10 (spin) | 500 | Tl8Po20 | 39.662 | 4 | −1598.69313 |  | 0.2154 |
| VASP | r2scan+rvv10 | 600 | Tl8Po20 | 38.019 | 4 | −1599.28463 | −0.014 | 0.0174 |
| VASP | r2scan+rvv10 | 600 | Tl8Po20 | 38.052 | 4 | −1599.28556 | −0.022 | 0.0192 |
| VASP | r2scan+rvv10 | 600 | Tl8Po20 | 38.052 | 10 | −1599.32066 | −0.021 | 0.0332 |
| VASP | r2scan+rvv10 (spin) | 500 | H32P8O36 | 8.987 | 5 | −505.74381 |  | 0.2830 |
| VASP | r2scan+rvv10 | 600 | H32P8O36 | 8.891 | 4 | −505.95444 | −0.002 | 0.0120 |
| VASP | r2scan+rvv10 | 600 | H32P8O36 | 8.891 | 16 | −505.95390 | −0.163 | 0.0122 |
